# A search for the easiest hydrolysis for F1-1: Co3Mo5F26

Its self-consistent runs, the preliminary ones and those for corrections included. Energies and band edges depend on the cutoff and k-points, and different programs and functionals share no zero
| Program | Functional | Cutoff (eV) | Cell | Å³/atom | k-points | Energy (eV) | Pressure (GPa) | Largest force (eV/Å) |
| --- | --- | --- | --- | --- | --- | --- | --- | --- |
| VASP | r2scan+rvv10 (spin) | 500 | Mo4F20 | 14.004 | 9 | −227.43891 |  | 0.3297 |
| VASP | r2scan+rvv10 (spin) | 600 | Mo4F20 | 13.338 | 9 | −227.47982 | −0.033 | 0.0241 |
| VASP | r2scan+rvv10 (spin) | 600 | Mo4F20 | 13.338 | 34 | −227.47934 | −0.067 | 0.0242 |
| VASP | r2scan+rvv10 | 500 | Mo4F20 | 13.338 | 14 | −226.17374 |  | 0.6537 |
| VASP | r2scan+rvv10 (spin) | 500 | Mo4F20 | 13.338 | 14 | −227.50679 |  | 0.0232 |
| VASP | r2scan+rvv10 (spin) | 500 | Mo4F20 | 13.338 | 14 | −227.61732 |  | 0.2264 |
| VASP | r2scan+rvv10 (spin) | 500 | Mo4F20 | 13.338 | 19 | −227.55127 |  | 0.1337 |
| VASP | r2scan+rvv10 (spin) | 600 | Mo4F20 | 13.338 | 24 | −227.58987 | −0.290 | 0.2327 |
| VASP | r2scan+rvv10 (spin) | 500 | Mo2F6 | 13.770 | 10 | −90.77769 |  | 0.5254 |
| VASP | r2scan+rvv10 (spin) | 600 | Mo2F6 | 13.277 | 6 | −90.96695 | −0.129 | 0.0113 |
| VASP | r2scan+rvv10 | 500 | Mo2F6 | 13.277 | 10 | −87.53663 |  | 0.4971 |
| VASP | r2scan+rvv10 (spin) | 500 | Mo2F6 | 13.277 | 10 | −90.98574 |  | 0.0025 |
| VASP | r2scan+rvv10 (spin) | 500 | Mo2F6 | 13.277 | 10 | −91.04104 |  | 0.0966 |
| VASP | r2scan+rvv10 (spin) | 500 | Mo4F12 | 13.277 | 16 | −182.00778 |  | 0.1097 |
| VASP | r2scan+rvv10 (spin) | 500 | Mo2F6 | 13.277 | 13 | −90.98682 |  | 0.0016 |
| VASP | r2scan+rvv10 (spin) | 500 | Mo4F12 | 13.277 | 16 | −182.04532 |  | 0.0914 |
| VASP | r2scan+rvv10 (spin) | 600 | Mo2F6 | 13.277 | 28 | −91.02405 | −0.836 | 0.1030 |
| VASP | r2scan+rvv10 (spin) | 500 | Co1Mo1F6 | 12.900 | 14 | −77.17605 |  | 0.1025 |
| VASP | r2scan+rvv10 (spin) | 600 | Co1Mo1F6 | 12.525 | 18 | −77.68473 | 0.217 | 0.0330 |
| VASP | r2scan+rvv10 (spin) | 600 | Co1Mo1F6 | 12.525 | 40 | −77.23046 | −0.192 | 0.0865 |
| VASP | r2scan+rvv10 | 500 | Co1Mo1F6 | 12.525 | 30 | −75.30320 |  | 0.3830 |
| VASP | r2scan+rvv10 (spin) | 500 | Co1Mo1F6 | 12.525 | 30 | −77.20940 |  | 0.0932 |
| VASP | r2scan+rvv10 (spin) | 500 | Co1Mo1F6 | 12.525 | 30 | −76.87862 |  | 0.2607 |
| VASP | r2scan+rvv10 (spin) | 500 | Co1Mo1F6 | 12.525 | 30 | −77.78345 |  | 0.0364 |
| VASP | r2scan+rvv10 (spin) | 500 | Co2Mo2F12 | 12.525 | 52 | −155.40467 |  | 0.1014 |
| VASP | r2scan+rvv10 (spin) | 500 | Co1Mo1F6 | 12.525 | 36 | −77.20662 |  | 0.0873 |
| VASP | r2scan+rvv10 (spin) | 500 | Co2Mo2F12 | 12.525 | 15 | −154.58247 |  | 0.4532 |
| VASP | r2scan+rvv10 (spin) | 500 | Co2Mo2F12 | 12.525 | 52 | −154.83948 |  | 0.4315 |
| VASP | r2scan+rvv10 (spin) | 500 | Co2Mo2F12 | 12.525 | 52 | −155.46025 |  | 0.1974 |
| VASP | r2scan+rvv10 (spin) | 600 | Co1Mo1F6 | 12.425 | 14 | −77.80606 | −0.088 | 0.0006 |
| VASP | r2scan+rvv10 (spin) | 600 | Co1Mo1F6 | 12.425 | 40 | −77.45548 | −1.536 | 0.1847 |
| VASP | r2scan+rvv10 (spin) | 600 | Co1Mo1F6 | 12.425 | 78 | −77.80630 | −0.081 | 0.0006 |
| VASP | r2scan+rvv10 | 600 | O1H2 | 650.000 | 1 | −15.06425 | −0.002 | 0.0013 |
| VASP | r2scan+rvv10 | 600 | O1H2 | 650.000 | 1 | −15.06427 | −0.002 | 0.0012 |
| VASP | r2scan+rvv10 | 600 | F1H1 | 975.000 | 1 | −9.02222 | 0.001 | 0.0003 |
| VASP | r2scan+rvv10 | 600 | F1H1 | 975.000 | 1 | −9.02222 | 0.001 | 0.0004 |
| VASP | r2scan+rvv10 (spin) | 500 | Mo4O8 | 10.994 | 15 | −178.68753 |  | 0.0828 |
| VASP | r2scan+rvv10 | 600 | Mo4O8 | 10.893 | 26 | −178.70303 | 0.091 | 0.0279 |
| VASP | r2scan+rvv10 (spin) | 500 | Mo4O8 | 10.893 | 33 | −178.68948 |  | 0.0995 |
| VASP | r2scan+rvv10 | 500 | Mo4O8 | 10.893 | 33 | −178.68948 |  | 0.1004 |
| VASP | r2scan+rvv10 (spin) | 500 | Mo4O8 | 10.893 | 33 | −178.68938 |  | 0.0976 |
| VASP | r2scan+rvv10 (spin) | 500 | Mo4O8 | 10.893 | 33 | −178.68948 |  | 0.1019 |
| VASP | r2scan+rvv10 | 600 | Mo4O8 | 10.893 | 108 | −178.70718 | 0.082 | 0.1043 |
| VASP | r2scan+rvv10 (spin) | 500 | Mo2O2F6 | 13.380 | 12 | −107.68292 |  | 0.5982 |
| VASP | r2scan+rvv10 (spin) | 600 | Mo2O2F6 | 12.241 | 18 | −107.78186 | −0.111 | 0.0172 |
| VASP | r2scan+rvv10 (spin) | 600 | Mo2O2F6 | 12.220 | 18 | −107.78282 | −0.014 | 0.0025 |
| VASP | r2scan+rvv10 | 500 | Mo2O2F6 | 12.220 | 32 | −107.61733 |  | 0.2181 |
| VASP | r2scan+rvv10 (spin) | 500 | Mo2O2F6 | 12.220 | 32 | −107.78147 |  | 0.0448 |
| VASP | r2scan+rvv10 (spin) | 500 | Mo2O2F6 | 12.220 | 32 | −107.62108 |  | 0.1867 |
| VASP | r2scan+rvv10 (spin) | 500 | Mo4O4F12 | 12.220 | 22 | −215.55636 |  | 0.0537 |
| VASP | r2scan+rvv10 (spin) | 500 | Mo4O4F12 | 12.220 | 22 | −215.23405 |  | 0.1989 |
| VASP | r2scan+rvv10 (spin) | 500 | Mo4O4F12 | 12.220 | 24 | −215.60054 |  | 0.1523 |
| VASP | r2scan+rvv10 (spin) | 500 | Mo4O4F12 | 12.220 | 30 | −215.56093 |  | 0.1288 |
| VASP | r2scan+rvv10 (spin) | 500 | Mo2O2F6 | 12.220 | 39 | −107.79811 |  | 0.0854 |
| VASP | r2scan+rvv10 (spin) | 500 | Mo2O2F6 | 12.220 | 39 | −107.79811 |  | 0.0851 |
| VASP | r2scan+rvv10 (spin) | 600 | Mo4O4F12 | 12.250 | 12 | −215.56857 | 0.020 | 0.0086 |
| VASP | r2scan+rvv10 (spin) | 600 | Mo4O4F12 | 12.250 | 34 | −215.61315 | −0.094 | 0.0671 |
| VASP | r2scan+rvv10 (spin) | 500 | Mo2O2F6 | 13.380 | 24 | −107.68031 |  | 0.5578 |
| VASP | r2scan+rvv10 (spin) | 500 | Mo2O2F6 | 13.380 | 24 | −107.54520 |  | 0.2954 |
| VASP | r2scan+rvv10 (spin) | 500 | Mo4O4F12 | 13.380 | 22 | −214.99430 |  | 0.2899 |
| VASP | r2scan+rvv10 (spin) | 500 | Mo2O2F6 | 13.380 | 32 | −107.66911 |  | 0.5825 |
| VASP | r2scan+rvv10 (spin) | 500 | Mo8O8F32 | 14.613 | 5 | −475.73957 |  | 0.2587 |
| VASP | r2scan+rvv10 | 600 | Mo8O8F32 | 14.017 | 4 | −475.67414 | −0.061 | 0.0351 |
| VASP | r2scan+rvv10 | 600 | Mo8O8F32 | 14.017 | 17 | −475.67716 | −0.068 | 0.0335 |
| VASP | r2scan+rvv10 (spin) | 500 | Mo2O4F2 | 14.285 | 17 | −100.96429 |  | 0.0296 |
| VASP | r2scan+rvv10 | 600 | Mo2O4F2 | 14.196 | 24 | −100.89804 | −0.011 | 0.0286 |
| VASP | r2scan+rvv10 (spin) | 500 | Mo2O4F2 | 14.196 | 39 | −101.01745 |  | 0.0243 |
| VASP | r2scan+rvv10 | 500 | Mo2O4F2 | 14.196 | 39 | −101.01745 |  | 0.0243 |
| VASP | r2scan+rvv10 (spin) | 500 | Mo4O8F4 | 14.196 | 26 | −201.96565 |  | 0.0249 |
| VASP | r2scan+rvv10 | 500 | Mo2O4F2 | 14.196 | 42 | −100.98074 |  | 0.0996 |
| VASP | r2scan+rvv10 | 600 | Mo2O4F2 | 14.196 | 113 | −100.96441 | 0.056 | 0.0755 |
